# More states and competing phases in DFT: YbTi6CoSbAuF36

DFT here is VASP in r²SCAN+rVV10.

YbAu3F12, as DFT relaxed it:
R-3c; a 10.161, b 10.161, c 15.641, α 90.0, β 90.0, γ 120.0
Yb 6a 0.333 0.667 0.917
Au 18e 0.250 0.917 0.083
F 36f 0.177 0.525 0.024
F 18e 0.557 0.891 0.917
F 18e 0.604 0.604 0.250
Yb has 9 F at 2.27–2.28 Å; Au has 4 F at 1.91–1.95 Å.

The relaxation of YbAu3F12 on the coarser k-mesh, printed by the script:
step   energy/eV  volume/Å³  force/(eV/Å)  pressure/GPa  cycles
   1  -493.33988     492.59        0.0844        -2.722       5
   2  -493.33986     492.59        0.0848        -2.754       5
   3  -493.43566    484.788        0.0936        -1.595      46
   4  -493.51717    475.557        0.0286        -0.688      61
   5  -493.54203    467.136        0.0922         0.441      61
   6  -493.54569    466.116        0.0245         0.159      27

VASP's OSZICAR for YbAu3F12, on the final 5×5×5 k-mesh:
       N       E                     dE             d eps       ncg     rms          rms(c)
DAV:   1     0.804432005710E+04    0.80443E+04   -0.16473E+05 29670   0.653E+03
DAV:   2     0.243094673713E+04   -0.56134E+04   -0.48485E+04 19950   0.211E+03
DAV:   3    -0.809469200773E+02   -0.25119E+04   -0.23245E+04 25930   0.796E+02
DAV:   4    -0.610701462533E+03   -0.52975E+03   -0.50349E+03 29600   0.384E+02
DAV:   5    -0.669319879821E+03   -0.58618E+02   -0.57119E+02 30990   0.143E+02
DAV:   6    -0.677026301754E+03   -0.77064E+01   -0.76384E+01 31690   0.461E+01    0.295E+02
DAV:   7    -0.529295683957E+03    0.14773E+03   -0.53252E+01 30270   0.570E+01    0.117E+02
DAV:   8    -0.515029250865E+03    0.14266E+02   -0.17286E+01 31920   0.468E+01    0.685E+01
DAV:   9    -0.506423639571E+03    0.86056E+01   -0.11417E+01 31260   0.223E+01    0.641E+01
DAV:  10    -0.496314947564E+03    0.10109E+02   -0.10622E+01 30680   0.357E+01    0.673E+01
DAV:  11    -0.494778538601E+03    0.15364E+01   -0.47120E+00 31890   0.175E+01    0.748E+01
DAV:  12    -0.493630503990E+03    0.11480E+01   -0.25227E+00 27700   0.552E+01    0.103E+02
DAV:  13    -0.494039201818E+03   -0.40870E+00   -0.22479E+00 30490   0.978E+00    0.102E+02
DAV:  14    -0.494218894674E+03   -0.17969E+00   -0.26058E-01 31560   0.615E+00    0.998E+01
DAV:  15    -0.494168922443E+03    0.49972E-01   -0.16429E-01 31400   0.279E+00    0.935E+01
DAV:  16    -0.493283192412E+03    0.88573E+00   -0.28858E+00 28960   0.338E+01    0.232E+01
DAV:  17    -0.493440201752E+03   -0.15701E+00   -0.17626E+00 30080   0.283E+01    0.453E+01
DAV:  18    -0.493556085362E+03   -0.11588E+00   -0.38413E-01 30740   0.182E+01    0.323E+01
DAV:  19    -0.493578347330E+03   -0.22262E-01   -0.47945E-01 26030   0.307E+01    0.415E+01
DAV:  20    -0.493619628272E+03   -0.41281E-01   -0.16039E-01 30880   0.866E+00    0.354E+01
DAV:  21    -0.493622830621E+03   -0.32023E-02   -0.78398E-02 31360   0.216E+00    0.302E+01
DAV:  22    -0.493604879535E+03    0.17951E-01   -0.80896E-03 29190   0.416E+00    0.251E+01
DAV:  23    -0.493603217080E+03    0.16625E-02   -0.32549E-02 27180   0.987E+00    0.146E+01
DAV:  24    -0.493598483195E+03    0.47339E-02   -0.77046E-02 27850   0.131E+01    0.147E+01
DAV:  25    -0.493615007478E+03   -0.16524E-01   -0.38345E-02 27780   0.890E+00    0.119E+01
DAV:  26    -0.493621439983E+03   -0.64325E-02   -0.26000E-02 30450   0.217E+00    0.744E+00
DAV:  27    -0.493610456474E+03    0.10984E-01   -0.16332E-02 30680   0.428E+00    0.572E+00
DAV:  28    -0.493607536052E+03    0.29204E-02   -0.29045E-03 29780   0.194E+00    0.571E+00
DAV:  29    -0.493607447490E+03    0.88562E-04   -0.28763E-03 27950   0.461E-01    0.524E+00
DAV:  30    -0.493607442890E+03    0.46008E-05   -0.51639E-04 28140   0.348E-01    0.478E+00
DAV:  31    -0.493606512386E+03    0.93050E-03   -0.24769E-04 26090   0.528E-01    0.479E+00
DAV:  32    -0.493607384842E+03   -0.87246E-03   -0.55849E-04 26740   0.653E-01    0.548E+00
DAV:  33    -0.493604260686E+03    0.31242E-02   -0.11462E-03 24400   0.227E+00    0.450E+00
DAV:  34    -0.493601730246E+03    0.25304E-02   -0.29242E-03 24390   0.348E+00    0.353E+00
DAV:  35    -0.493601151756E+03    0.57849E-03   -0.38784E-03 28360   0.300E+00    0.331E+00
DAV:  36    -0.493601672527E+03   -0.52077E-03   -0.37752E-03 29400   0.361E-01    0.385E+00
DAV:  37    -0.493601692416E+03   -0.19889E-04   -0.29235E-04 28260   0.277E-01    0.352E+00
DAV:  38    -0.493601701732E+03   -0.93163E-05   -0.45018E-05 17430   0.132E-01
   1 F= -.49360170E+03 E0= -.49354598E+03  d E =-.111443E+00  mag=     2.1022

Sb2Au3F18, as DFT relaxed it:
P21/c; a 8.924, b 8.258, c 9.904, α 90.0, β 118.7, γ 90.0
Sb 4e 0.864 0.876 0.726
Au 2b 0.500 0.500 0.500
Au 4e 0.671 0.170 0.367
F 4e 0.936 0.061 0.849
F 4e 0.041 0.899 0.676
F 4e 0.596 0.211 0.683
F 4e 0.639 0.525 0.745
F 4e 0.698 0.131 0.985
F 4e 0.758 0.715 0.573
F 4e 0.723 0.470 0.050
F 4e 0.983 0.773 0.386
F 4e 0.668 0.630 0.253
Sb has 6 F at 1.87–2.04 Å; Au has 4 F at 1.89–2.14 Å.

The relaxation of Sb2Au3F18 on the coarser k-mesh, printed by the script:
step   energy/eV  volume/Å³  force/(eV/Å)  pressure/GPa  cycles
   1  -581.91385    682.684        0.3315        -1.291      23
   2  -582.01363    669.117        0.3473        -0.818      17
   3  -582.15439    651.998        0.1499        -0.528      15
   4  -582.17473     637.33        0.0382         0.118      20
   5   -582.1778    640.065        0.0252        -0.076      15

VASP's OSZICAR for Sb2Au3F18, on the final 3×3×3 k-mesh:
       N       E                     dE             d eps       ncg     rms          rms(c)
DAV:   1     0.123214288828E+05    0.12321E+05   -0.17600E+05 20040   0.118E+04
DAV:   2     0.488126850347E+04   -0.74402E+04   -0.63538E+04 15824   0.273E+03
DAV:   3     0.687773060578E+03   -0.41935E+04   -0.38946E+04 18216   0.930E+02
DAV:   4    -0.461836449215E+03   -0.11496E+04   -0.10923E+04 20944   0.595E+02
DAV:   5    -0.698573313095E+03   -0.23674E+03   -0.22933E+03 20544   0.409E+02
DAV:   6    -0.772442544220E+03   -0.73869E+02   -0.72052E+02 21120   0.222E+02    0.106E+02
DAV:   7    -0.586121750335E+03    0.18632E+03   -0.28032E+02 21032   0.176E+02    0.643E+01
DAV:   8    -0.576753862912E+03    0.93679E+01   -0.11594E+02 21120   0.152E+02    0.417E+01
DAV:   9    -0.581894027956E+03   -0.51402E+01   -0.52108E+01 21120   0.615E+01    0.408E+01
DAV:  10    -0.582916788071E+03   -0.10228E+01   -0.99916E+00 20976   0.309E+01    0.412E+01
DAV:  11    -0.583413748576E+03   -0.49696E+00   -0.22609E+00 21120   0.142E+01    0.471E+01
DAV:  12    -0.581832873396E+03    0.15809E+01   -0.25476E+00 15728   0.280E+01    0.123E+01
DAV:  13    -0.582088596411E+03   -0.25572E+00   -0.25574E+00 21120   0.101E+01    0.121E+01
DAV:  14    -0.582199680095E+03   -0.11108E+00   -0.44556E-01 20488   0.792E+00    0.245E+00
DAV:  15    -0.582198289304E+03    0.13908E-02   -0.12756E-01 21040   0.579E+00    0.285E+00
DAV:  16    -0.582198461151E+03   -0.17185E-03   -0.39899E-02 20952   0.196E+00    0.286E+00
DAV:  17    -0.582195451297E+03    0.30099E-02   -0.67867E-03 20792   0.110E+00    0.268E+00
DAV:  18    -0.582185302712E+03    0.10149E-01   -0.16311E-02 19944   0.178E+00    0.166E+00
DAV:  19    -0.582182682399E+03    0.26203E-02   -0.11837E-02 20176   0.127E+00    0.112E+00
DAV:  20    -0.582182770773E+03   -0.88374E-04   -0.39986E-03 21056   0.630E-01    0.738E-01
DAV:  21    -0.582182692480E+03    0.78293E-04   -0.16284E-03 19616   0.364E-01    0.431E-01
DAV:  22    -0.582182643452E+03    0.49028E-04   -0.62115E-04 17952   0.426E-01    0.176E-01
DAV:  23    -0.582182589060E+03    0.54392E-04   -0.30265E-04 14072   0.237E-01    0.919E-02
DAV:  24    -0.582182616034E+03   -0.26974E-04   -0.27530E-04 15408   0.113E-01    0.541E-02
DAV:  25    -0.582182621803E+03   -0.57697E-05   -0.36460E-05  8416   0.729E-02
   1 F= -.58218262E+03 E0= -.58218262E+03  d E =-.295052E-56  mag=     2.0000

Au3F8, as DFT relaxed it:
P21/c; a 5.130, b 10.654, c 7.633, α 90.0, β 132.2, γ 90.0
Au 4e 0.729 0.319 0.048
Au 2b 0.500 0.000 0.000
F 4e 0.624 0.478 0.893
F 4e 0.964 0.903 0.140
F 4e 0.855 0.345 0.706
F 4e 0.423 0.270 0.253
Au has 4 F at 1.92–2.16 Å.

The relaxation of Au3F8 on the coarser k-mesh, printed by the script:
step   energy/eV  volume/Å³  force/(eV/Å)  pressure/GPa  cycles
   1  -365.99343    337.036        0.1454        -1.667      20
   2  -366.07007    330.326        0.1611        -1.388      12
   3  -366.14418    323.632        0.1373        -1.087      13
   4  -366.21846    315.633        0.0686         -0.58      14
   5  -366.24554     307.84        0.0494        -0.055      13
   6   -366.2487    308.491        0.0307        -0.027      12
   7  -366.24948    310.021        0.0164        -0.171      14
   8  -366.25055    309.003        0.0099        -0.085      12

VASP's OSZICAR for Au3F8, on the final 5×4×2 k-mesh:
       N       E                     dE             d eps       ncg     rms          rms(c)
DAV:   1     0.667159956218E+04    0.66716E+04   -0.11672E+05 13296   0.242E+03
DAV:   2     0.833989708555E+03   -0.58376E+04   -0.54787E+04 12360   0.125E+03
DAV:   3    -0.342991783269E+03   -0.11770E+04   -0.11205E+04 23400   0.684E+02
DAV:   4    -0.489292292408E+03   -0.14630E+03   -0.14156E+03 23040   0.292E+02
DAV:   5    -0.501939996693E+03   -0.12648E+02   -0.12473E+02 24520   0.844E+01
DAV:   6    -0.502518597016E+03   -0.57860E+00   -0.57298E+00 23104   0.183E+01    0.661E+01
DAV:   7    -0.373377054852E+03    0.12914E+03   -0.61382E+01 22088   0.803E+01    0.446E+01
DAV:   8    -0.366162686132E+03    0.72144E+01   -0.26929E+01 24640   0.485E+01    0.432E+01
DAV:   9    -0.366529543865E+03   -0.36686E+00   -0.21601E+00 23376   0.953E+00    0.409E+01
DAV:  10    -0.366301894937E+03    0.22765E+00   -0.23675E+00 21448   0.164E+01    0.107E+01
DAV:  11    -0.366252474076E+03    0.49421E-01   -0.43555E-01 23936   0.706E+00    0.429E+00
DAV:  12    -0.366250000884E+03    0.24732E-02   -0.15657E-01 23384   0.297E+00    0.220E+00
DAV:  13    -0.366250481063E+03   -0.48018E-03   -0.19490E-02 24288   0.154E+00    0.145E+00
DAV:  14    -0.366250422958E+03    0.58105E-04   -0.85534E-03 22024   0.927E-01    0.764E-01
DAV:  15    -0.366253557292E+03   -0.31343E-02   -0.29677E-03 22736   0.386E-01    0.326E-01
DAV:  16    -0.366253940483E+03   -0.38319E-03   -0.95736E-04 21912   0.312E-01    0.941E-02
DAV:  17    -0.366253916836E+03    0.23647E-04   -0.22252E-04 22568   0.138E-01    0.602E-02
DAV:  18    -0.366253929279E+03   -0.12443E-04   -0.12897E-05  9352   0.522E-02    0.288E-02
DAV:  19    -0.366253931610E+03   -0.23307E-05   -0.12263E-05  7752   0.374E-02
   1 F= -.36625393E+03 E0= -.36625393E+03  d E =-.646401E-76  mag=     2.0004

AuF3, as DFT relaxed it:
P6122; a 4.983, b 4.983, c 16.605, α 90.0, β 90.0, γ 120.0
Au 6b 0.766 0.531 0.750
F 12c 0.778 0.457 0.162
F 6a 0.141 0.000 0.000
Au has 4 F at 1.90–2.01 Å.

The relaxation of AuF3 on the coarser k-mesh, printed by the script:
step   energy/eV  volume/Å³  force/(eV/Å)  pressure/GPa  cycles
   1  -374.31084    374.243        0.1617        -1.473       9
   2  -374.35379    366.797         0.162        -0.895      27
   3  -374.38723    357.555         0.033        -0.266      15
   4  -374.38253    350.825        0.0159         0.442      18
   5     -374.39    354.488        0.0097         0.192      13
   6  -374.39093    357.029        0.0046        -0.075      12

VASP's OSZICAR for AuF3, on the final 5×5×2 k-mesh:
       N       E                     dE             d eps       ncg     rms          rms(c)
DAV:   1    -0.374396480226E+03   -0.37440E+03   -0.48560E+00  4992   0.196E+01    0.104E+01
DAV:   2    -0.374388472469E+03    0.80078E-02   -0.26380E-01  5824   0.579E+00    0.553E+00
DAV:   3    -0.374394159048E+03   -0.56866E-02   -0.30605E-02  5816   0.157E+00    0.150E+00
DAV:   4    -0.374394714495E+03   -0.55545E-03   -0.24340E-03  5936   0.601E-01    0.184E-01
DAV:   5    -0.374394735242E+03   -0.20747E-04   -0.34755E-04  5944   0.214E-01    0.891E-02
DAV:   6    -0.374394764622E+03   -0.29380E-04   -0.13496E-04  4872   0.892E-02    0.534E-02
DAV:   7    -0.374394772216E+03   -0.75939E-05   -0.11303E-05  2256   0.646E-02    0.195E-02
DAV:   8    -0.374394774388E+03   -0.21717E-05   -0.61182E-06  1976   0.269E-02
   1 F= -.37439477E+03 E0= -.37439477E+03  d E =-.243532E-19

Further known sources of error: an incomplete relaxation.
